# Phonons of ZnAu2O4 in DFT: Cs2KZn6H12Au3N6O30

Calculated with VASP (r²SCAN+rVV10) and phonopy.

## The displacements

| Run | Atom | Displacement (Å) | Energy above the undisplaced cell (meV) | Restoring force over displacement (eV/Å²) | Electronic steps |
| --- | --- | --- | --- | --- | --- |
| 1 | O 1 | 0.0173 −0.0101 0.0000 | 5.37 | 23.251 | 12 |
| 2 | O 1 | 0.0173 0.0101 0.0000 | 3.60 | 15.583 | 11 |
| 3 | O 1 | −0.0099 0.0000 0.0174 | 3.29 | 12.982 | 11 |
| 4 | O 13 | 0.0173 −0.0101 0.0000 | 1.94 | 6.540 | 11 |
| 5 | O 13 | 0.0173 0.0101 0.0000 | 4.91 | 20.176 | 11 |
| 6 | O 13 | −0.0099 0.0000 0.0174 | 3.38 | 14.082 | 12 |
| 7 | Zn 49 | 0.0173 −0.0101 0.0000 | 2.27 | 8.377 | 14 |
| 8 | Zn 49 | −0.0099 0.0000 0.0174 | 2.77 | 11.382 | 11 |
| 9 | Au 61 | 0.0173 −0.0101 0.0000 | 6.80 | 30.825 | 12 |
| 10 | Au 61 | −0.0099 0.0000 0.0174 | 8.86 | 41.513 | 11 |
| 11 | Au 67 | 0.0173 −0.0101 0.0000 | 7.33 | 33.603 | 11 |
| 12 | Au 67 | −0.0099 0.0000 0.0174 | 3.33 | 13.675 | 14 |
| 13 | O 1 | −0.0173 0.0101 −0.0000 | 5.06 | 22.888 | 12 |
| 14 | O 1 | −0.0173 −0.0101 −0.0000 | 3.97 | 16.374 | 13 |
| 15 | O 1 | 0.0099 0.0000 −0.0174 | 2.97 | 12.541 | 13 |
| 16 | O 13 | −0.0173 0.0101 −0.0000 | 1.89 | 6.583 | 12 |
| 17 | O 13 | −0.0173 −0.0101 −0.0000 | 4.18 | 19.466 | 13 |
| 18 | O 13 | 0.0099 0.0000 −0.0174 | 3.54 | 14.557 | 13 |
| 19 | Zn 49 | −0.0173 0.0101 −0.0000 | 2.18 | 8.005 | 11 |
| 20 | Au 61 | −0.0173 0.0101 −0.0000 | 6.72 | 31.002 | 11 |
| 21 | Au 67 | −0.0173 0.0101 −0.0000 | 7.27 | 33.607 | 13 |
| 22 | Zn 49 | 0.0099 0.0000 −0.0174 | 2.82 | 11.056 | 11 |
| 23 | Au 61 | 0.0099 0.0000 −0.0174 | 8.89 | 41.488 | 13 |
| 24 | Au 67 | 0.0099 0.0000 −0.0174 | 3.33 | 13.655 | 12 |

## The run that the report quotes

```
DAV:   5    -0.161806967600E+04    0.28475E-02   -0.53483E-02 14560   0.125E+00    0.431E-01
DAV:   6    -0.161806993934E+04   -0.26334E-03   -0.56770E-03 13728   0.873E-01    0.276E-01
DAV:   7    -0.161807028086E+04   -0.34151E-03   -0.13784E-03 11016   0.834E-01    0.137E-01
DAV:   8    -0.161807046249E+04   -0.18163E-03   -0.36413E-04 11088   0.323E-01    0.569E-02
DAV:   9    -0.161807039136E+04    0.71130E-04   -0.10698E-04 12200   0.149E-01    0.236E-02
DAV:  10    -0.161807039737E+04   -0.60140E-05   -0.56245E-05 10680   0.421E-02    0.249E-02
DAV:  11    -0.161807039760E+04   -0.22960E-06   -0.50838E-06  6752   0.154E-02
   1 F= -.16180704E+04 E0= -.16180704E+04  d E =-.294747E-73
```

```
  FREE ENERGIE OF THE ION-ELECTRON SYSTEM (eV)
  ---------------------------------------------------
  free  energy   TOTEN  =     -1618.07039760 eV

  energy  without entropy=    -1618.07039760  energy(sigma->0) =    -1618.07039760
 POSITION                                       TOTAL-FORCE (eV/Angst)
 -----------------------------------------------------------------------------------
     13.29244      1.51591      0.69539        -0.154661     -0.004601      0.102485
     10.25597     -3.81247      0.69439         0.000500      0.008794     -0.004753
      7.21949      1.51591      0.69339         0.005297      0.010629     -0.001167
     10.29037      1.51591      5.99416         0.000460      0.008649     -0.006658
      7.25390     -3.81247      5.99316        -0.001065      0.008558     -0.005713
      4.21742      1.51591      5.99216        -0.000831      0.009766     -0.006582
      6.46186     -3.81247      1.96099         0.006819      0.005752      0.008581
      3.42538      1.51591      1.95999         0.001938      0.007706      0.004846
      9.49833      1.51591      1.96199        -0.170322      0.022108      0.117040
      3.45979     -3.81247      7.25977         0.000728      0.006678      0.003049
      0.42331      1.51591      7.25877         0.000377      0.007824      0.003916
      6.49626      1.51591      7.26077         0.001994      0.007642      0.002939
     10.18769      3.90222      0.65000        -0.005731     -0.013807     -0.001949
      7.15122     -1.42616      0.64900         0.002431     -0.003682     -0.000716
     13.22417     -1.42616      0.65100        -0.004227     -0.012200     -0.003621
      7.18563      3.90222      5.94878        -0.004614     -0.012241     -0.004381
      4.14915     -1.42616      5.94778        -0.004437     -0.013064     -0.006051
     10.22210     -1.42616      5.94978        -0.004147     -0.012159     -0.007020
      3.49365     -1.42616      2.00438         0.001712     -0.010471      0.008401
      9.56660     -1.42616      2.00638         0.003482     -0.011747      0.006609
      6.53012      3.90222      2.00538         0.009964     -0.020355      0.009850
      0.49158     -1.42616      7.30315         0.002924     -0.011821      0.005948
      6.56453     -1.42616      7.30515         0.003377     -0.011766      0.003353
      3.52805      3.90222      7.30415         0.003087     -0.010869      0.004330
     11.72314      1.42616      3.30039        -0.018217      0.035263      0.217327
      8.68666     -3.90222      3.29939        -0.002080      0.011858     -0.003493
      5.65019      1.42616      3.29839        -0.003746      0.011703     -0.004025
      8.72107      1.42616      8.59916        -0.002902      0.012072     -0.008117
      5.68459     -3.90222      8.59816        -0.004668      0.011940     -0.007909
      2.64812      1.42616      8.59716        -0.006377      0.010879     -0.006507
      5.02909     -3.90222      4.65477         0.001155      0.013045      0.003863
      1.99261      1.42616      4.65377         0.002745      0.012178      0.002488
      8.06556      1.42616      4.65577         0.004475      0.011842      0.002389
      2.02702     -3.90222      9.95354         0.003647      0.012321      0.006486
     -1.00946      1.42616      9.95254         0.005474      0.012186      0.006854
      5.06349      1.42616      9.95454        -0.014746     -0.010749      0.208288
      8.75493      3.81247      3.34378        -0.000201     -0.012446     -0.005941
      5.71845     -1.51591      3.34278        -0.000836     -0.007456     -0.003903
     11.79140     -1.51591      3.34478        -0.000938     -0.008012     -0.004199
      5.75286      3.81247      8.64255        -0.000445     -0.004412     -0.006950
      2.71638     -1.51591      8.64155        -0.006391     -0.018033     -0.007661
      8.78933     -1.51591      8.64355         0.001124     -0.008679     -0.005893
      1.92434     -1.51591      4.60938         0.000992     -0.011963      0.002725
      7.99729     -1.51591      4.61138         0.002600     -0.007698      0.003853
      4.96082      3.81247      4.61038        -0.004581      0.001455      0.002006
     -1.07773     -1.51591      9.90815         0.001167     -0.003873      0.003715
      4.99522     -1.51591      9.91015         0.000514     -0.008342      0.005706
      1.95875      3.81247      9.90915         0.000715     -0.009009      0.005804
      5.32244     -2.05114      1.32669        -0.015482     -0.022244     -0.003802
     11.39539     -2.05114      1.32869        -0.001583     -0.005445     -0.003761
      8.35891      3.27723      1.32769        -0.015585      0.011192     -0.003814
      2.32037     -2.05114      6.62547        -0.002911     -0.004246      0.008384
      8.39332     -2.05114      6.62746        -0.004703     -0.005380      0.005842
      5.35684      3.27723      6.62647        -0.002820     -0.006919      0.008335
      9.89435      2.05114      3.97808        -0.021765      0.022305      0.041522
      6.85787     -3.27723      3.97708         0.004252      0.004721     -0.005204
      3.82140      2.05114      3.97608         0.003188      0.002399     -0.002813
      6.89228      2.05114      9.27685        -0.020999     -0.010937      0.040024
      3.85580     -3.27723      9.27585         0.003201      0.008855     -0.002775
      0.81933      2.05114      9.27485         0.004175      0.006238     -0.005172
     11.38552      1.39455      1.34609         0.412168      0.001993     -0.720738
      8.35891     -3.93382      1.32769        -0.002271      0.001251     -0.000434
      5.32243      1.39455      1.32669        -0.002362      0.006083     -0.000439
      8.39332      1.39455      6.62746        -0.001477      0.003590      0.003694
      5.35684     -3.93382      6.62646         0.000000      0.003672      0.004543
      2.32036      1.39455      6.62547        -0.000168      0.003380      0.004507
     14.43186      0.00330      1.32969        -0.013669      0.030657     -0.011312
      2.28596      0.00330      1.32569        -0.001733      0.003219      0.001231
      8.35891      0.00330      1.32769        -0.013838     -0.024715     -0.011289
     11.42979      0.00330      6.62846         0.001956      0.002845      0.001670
     -0.71611      0.00330      6.62447         0.000172      0.003071      0.000983
      5.35684      0.00330      6.62646         0.002109      0.003534      0.001959
      3.82140     -1.39455      3.97608         0.004232      0.002967      0.001335
      9.89435     -1.39455      3.97808        -0.003367     -0.007119      0.005036
      6.85787      3.93382      3.97708         0.001703     -0.003243     -0.004573
      0.81933     -1.39455      9.27485         0.001791     -0.003532     -0.004452
      6.89228     -1.39455      9.27685        -0.003452      0.000043      0.004905
      3.85581      3.93382      9.27585         0.004301     -0.010484      0.001394
      0.78492     -0.00330      3.97508         0.000054      0.000804     -0.001124
      6.85787     -0.00330      3.97708        -0.000959     -0.003067      0.000099
     12.93082     -0.00330      3.97908         0.016552     -0.033290      0.003933
     -2.21714     -0.00330      9.27385         0.000202     -0.007100     -0.000837
      3.85581     -0.00330      9.27585         0.016719      0.026578      0.003475
      9.92876     -0.00330      9.27785        -0.001163     -0.003065      0.000026
 -----------------------------------------------------------------------------------
    total drift:                                0.000163      0.000584     -0.000234
```

## Frequencies at the wave vectors that the supercell holds, in THz

(0.000, 0.500, 0.000): 1.67 1.67 2.54 2.54 3.33 3.33 3.84 3.84 4.10 4.10 4.53 4.53 4.68 4.68 5.65 5.65 6.03 6.03 8.37 8.37 8.75 8.75 10.62 10.62 11.49 11.49 14.04 14.04 15.67 15.67 16.20 16.20 17.34 17.34 18.72 18.72 18.96 18.96 19.77 19.77 20.08 20.08

(−0.333, 0.000, 0.333): 1.83 2.36 2.51 2.84 3.08 3.24 3.28 3.65 3.82 3.84 4.02 4.50 4.59 4.77 5.03 6.03 6.43 6.85 7.00 8.02 9.12 9.51 10.50 10.89 11.27 11.37 14.06 14.83 15.77 16.06 16.16 16.34 16.45 16.94 18.48 18.60 19.07 19.55 19.75 19.97 20.04 20.37

(−0.333, 0.500, 0.333): 2.18 2.52 2.60 2.85 2.90 3.20 3.67 3.87 3.99 4.25 4.31 4.67 4.90 5.12 5.18 5.87 6.01 6.28 7.62 8.63 8.75 9.22 9.78 10.91 11.05 11.65 14.06 14.56 15.07 15.88 16.36 16.69 16.97 17.35 18.59 18.69 18.93 19.30 19.52 19.55 20.30 20.45

Further known sources of error: the phonons' missing dipole–dipole term.
